# Phonons of SnS2 in DFT: GdTlSnS4

Calculated with VASP (r²SCAN+rVV10) and phonopy.

## The displacements

| Run | Atom | Displacement (Å) | Energy above the undisplaced cell (meV) | Restoring force over displacement (eV/Å²) | Electronic steps |
| --- | --- | --- | --- | --- | --- |
| 1 | Sn 1 | −0.0068 −0.0117 −0.0147 | 2.12 | 10.618 | 14 |
| 2 | S 19 | −0.0068 −0.0117 −0.0147 | 1.90 | 8.435 | 16 |
| 3 | S 19 | 0.0068 0.0117 0.0147 | 1.40 | 8.158 | 11 |
| 4 | Sn 1 | 0.0068 0.0117 0.0147 | 2.12 | 10.601 | 10 |

## The run that the report quotes

```
DAV:   8    -0.747348149694E+03    0.99811E-05   -0.11558E-04  7688   0.126E-01    0.243E-02
DAV:   9    -0.747348123680E+03    0.26014E-04   -0.40576E-05  6632   0.476E-02    0.964E-03
DAV:  10    -0.747348143302E+03   -0.19622E-04   -0.23626E-06  3328   0.289E-02    0.583E-03
DAV:  11    -0.747348134279E+03    0.90231E-05   -0.11269E-06  3208   0.210E-02    0.174E-03
DAV:  12    -0.747348139331E+03   -0.50520E-05   -0.99092E-07  3136   0.169E-02    0.174E-03
DAV:  13    -0.747348141774E+03   -0.24438E-05   -0.89845E-07  3136   0.127E-02    0.820E-04
DAV:  14    -0.747348140601E+03    0.11735E-05   -0.75019E-07  3136   0.145E-02
   1 F= -.74734814E+03 E0= -.74734814E+03  d E =-.808804E-15
```

```
  FREE ENERGIE OF THE ION-ELECTRON SYSTEM (eV)
  ---------------------------------------------------
  free  energy   TOTEN  =      -747.34814060 eV

  energy  without entropy=     -747.34814060  energy(sigma->0) =     -747.34814060
 POSITION                                       TOTAL-FORCE (eV/Angst)
 -----------------------------------------------------------------------------------
     -5.50048     -7.40997    -10.50367        -0.006678     -0.042932     -0.043616
    -12.83446     -7.40997    -10.50367         0.005086      0.002254      0.012738
     -9.16747     -7.40997    -10.50367        -0.000452     -0.000975      0.011291
     -7.33398     -4.23427    -10.50367        -0.004220      0.001100      0.012619
     -3.66699     -4.23427    -10.50367         0.004618      0.004501      0.013109
    -11.00096     -4.23427    -10.50367        -0.000405      0.005809      0.008888
     -9.16747     -1.05857    -10.50367        -0.025655     -0.000773     -0.020647
     -5.50048     -1.05857    -10.50367         0.003064      0.000448      0.014042
     -1.83350     -1.05857    -10.50367         0.002490     -0.006038      0.004054
     -5.50048     -7.40997     -4.52095        -0.000516     -0.000244      0.017157
    -12.83446     -7.40997     -4.52095         0.000865      0.000924      0.016335
     -9.16747     -7.40997     -4.52095        -0.000008      0.000339      0.016829
     -7.33398     -4.23427     -4.52095        -0.001070     -0.000064      0.016549
     -3.66699     -4.23427     -4.52095         0.001185      0.000513      0.016328
    -11.00096     -4.23427     -4.52095         0.000043      0.000984      0.016936
     -9.16747     -1.05857     -4.52095        -0.000783     -0.001158      0.017187
     -5.50048     -1.05857     -4.52095         0.000219     -0.000058      0.016366
     -1.83350     -1.05857     -4.52095         0.000460     -0.000614      0.017141
    -14.66794     -8.46855     -7.44450         0.000791     -0.000337     -0.015709
    -11.00096     -8.46855     -7.44450         0.000589      0.000053     -0.015884
     -7.33397     -8.46855     -7.44450        -0.001102     -0.000907     -0.015985
     -5.50048     -5.29284     -7.44450         0.000255      0.000983     -0.015148
    -12.83445     -5.29284     -7.44450         0.000943      0.000422     -0.015366
     -9.16746     -5.29284     -7.44450        -0.001330     -0.000343     -0.015796
     -7.33397     -2.11714     -7.44450         0.000135      0.000329     -0.015819
     -3.66698     -2.11714     -7.44450         0.000827      0.000743     -0.015730
    -11.00096     -2.11714     -7.44450        -0.000659     -0.000727     -0.015625
    -14.66794     -8.46855     -1.46178         0.001862     -0.006520     -0.028022
    -11.00096     -8.46855     -1.46178         0.003051      0.000084     -0.018643
     -7.33397     -8.46855     -1.46178        -0.026393     -0.000004     -0.053600
     -5.50048     -5.29284     -1.46178        -0.000369      0.005705     -0.023745
    -12.83445     -5.29284     -1.46178         0.004190      0.004576     -0.019447
     -9.16746     -5.29284     -1.46178        -0.004009      0.001404     -0.020642
     -7.33397     -2.11714     -1.46178        -0.000437     -0.000947     -0.022244
     -3.66698     -2.11714     -1.46178         0.005327      0.002309     -0.020202
    -11.00096     -2.11714     -1.46178        -0.006732     -0.049112     -0.080622
     -0.00677     -0.01172     -0.01472         0.082793      0.143279      0.136333
     -7.33397      0.00000      0.00000        -0.019006     -0.001835      0.009165
     -3.66699      0.00000      0.00000        -0.016420     -0.002095      0.008672
     -7.33397     -6.35141      0.00000         0.035100     -0.001370      0.034011
     -3.66699     -6.35141      0.00000        -0.031612     -0.023400      0.021710
    -11.00096     -6.35141      0.00000        -0.004593     -0.007412      0.005718
     -9.16747     -3.17570      0.00000         0.034001      0.000860      0.034431
     -5.50048     -3.17570      0.00000        -0.004053     -0.007354      0.005680
     -1.83349     -3.17570      0.00000        -0.031024     -0.021788      0.021702
      0.00000      0.00000     -5.98272         0.000826      0.001386     -0.002097
     -7.33397      0.00000     -5.98272        -0.001389      0.000791     -0.001491
     -3.66699      0.00000     -5.98272         0.000539      0.000581     -0.001648
     -7.33397     -6.35141     -5.98272         0.001976     -0.000245     -0.001085
     -3.66699     -6.35141     -5.98272        -0.001209     -0.001143     -0.001480
    -11.00096     -6.35141     -5.98272        -0.000988     -0.001468     -0.001332
     -9.16747     -3.17570     -5.98272         0.001084      0.001028     -0.000884
     -5.50048     -3.17570     -5.98272        -0.000781     -0.001722     -0.000906
     -1.83349     -3.17570     -5.98272        -0.000426      0.000183     -0.001575
 -----------------------------------------------------------------------------------
    total drift:                                0.000941      0.000592     -0.000158
```

## Frequencies at the wave vectors that the supercell holds, in THz

(0.000, 0.000, 0.500): 0.86 0.86 1.64 5.97 5.97 6.48 6.48 9.26 10.90

(0.000, −0.333, 0.500): 1.81 2.66 4.59 6.00 7.18 7.82 8.37 9.12 9.54

(0.000, 0.333, 0.000): 1.86 2.64 4.62 5.62 7.35 7.98 8.49 9.09 9.60

(0.333, 0.333, 0.000): 2.17 4.39 4.39 7.22 7.70 7.70 8.57 9.10 9.10

(0.333, 0.333, 0.500): 2.29 4.43 4.43 7.29 7.29 7.51 8.44 9.28 9.28

Further known sources of error: the phonons' missing dipole–dipole term.
